# A search for the first reaction for F2-2: Zn3Ga8Co

Its self-consistent runs, the preliminary ones and those for corrections included. Energies and band edges depend on the cutoff and k-points, and different programs and functionals share no zero
| Program | Functional | Cutoff (eV) | Cell | Å³/atom | k-points | Energy (eV) | Pressure (GPa) | Largest force (eV/Å) |
| --- | --- | --- | --- | --- | --- | --- | --- | --- |
| VASP | r2scan+rvv10 (spin) | 500 | Ga12Co4 | 15.299 | 6 | −190.38623 |  | 0.0238 |
| VASP | r2scan+rvv10 | 600 | Ga12Co4 | 15.113 | 9 | −190.54508 | 0.069 | 0.0193 |
| VASP | r2scan+rvv10 (spin) | 500 | Ga12Co4 | 15.113 | 18 | −190.37103 |  | 0.0376 |
| VASP | r2scan+rvv10 | 500 | Ga12Co4 | 15.113 | 18 | −190.37111 |  | 0.0372 |
| VASP | r2scan+rvv10 | 600 | Ga12Co4 | 15.113 | 30 | −190.54198 | −0.200 | 0.0331 |
| VASP | r2scan+rvv10 (spin) | 500 | Si10O16 | 19.037 | 7 | −242.55733 |  | 0.3786 |
| VASP | r2scan+rvv10 | 600 | Si10O16 | 17.386 | 6 | −242.93823 | −0.152 | 0.5002 |
| VASP | r2scan+rvv10 | 600 | Si10O16 | 17.167 | 7 | −242.96301 | 0.001 | 0.0209 |
| VASP | r2scan+rvv10 | 600 | Si10O16 | 17.167 | 26 | −242.96315 | 0.001 | 0.0211 |
| VASP | r2scan+rvv10 (spin) | 500 | Si12O26 | 24.976 | 4 | −353.94019 |  | 2.5350 |
| VASP | r2scan+rvv10 (spin) | 600 | Si12O26 | 21.099 | 4 | −354.52090 | −0.015 | 0.0205 |
| VASP | r2scan+rvv10 (spin) | 600 | Si12O26 | 21.028 | 4 | −354.51995 | 0.018 | 0.0132 |
| VASP | r2scan+rvv10 | 500 | Si12O26 | 21.028 | 4 | −350.93831 |  | 1.7265 |
| VASP | r2scan+rvv10 (spin) | 500 | Si12O26 | 21.028 | 4 | −354.55640 |  | 0.0162 |
| VASP | r2scan+rvv10 (spin) | 500 | Si12O26 | 21.028 | 4 | −354.55125 |  | 0.0286 |
| VASP | r2scan+rvv10 (spin) | 500 | Si12O26 | 21.028 | 4 | −354.55245 |  | 0.0195 |
| VASP | r2scan+rvv10 (spin) | 500 | Si12O26 | 21.028 | 4 | −354.55358 |  | 0.0209 |
| VASP | r2scan+rvv10 (spin) | 600 | Si12O26 | 21.028 | 13 | −354.52002 | 0.007 | 0.0129 |
| VASP | r2scan+rvv10 (spin) | 500 | Si12O26 | 24.976 | 7 | −353.94159 |  | 2.5230 |
| VASP | r2scan+rvv10 (spin) | 500 | Si12O26 | 24.976 | 7 | −353.94149 |  | 2.5224 |
| VASP | r2scan+rvv10 (spin) | 500 | Si12O26 | 24.976 | 7 | −353.94236 |  | 2.5099 |
| VASP | r2scan+rvv10 (spin) | 500 | Si12O26 | 24.976 | 7 | −353.94192 |  | 2.5092 |
| VASP | r2scan+rvv10 (spin) | 600 | Si12O26 | 21.157 | 4 | −354.51584 | −0.017 | 0.0356 |
| VASP | r2scan+rvv10 (spin) | 600 | Si12O26 | 20.983 | 4 | −354.51491 | 0.026 | 0.0088 |
| VASP | r2scan+rvv10 (spin) | 500 | Si3O6 | 12.652 | 13 | −88.07432 |  | 0.0494 |
| VASP | r2scan+rvv10 | 600 | Si3O6 | 12.206 | 7 | −88.09408 | −0.076 | 0.0245 |
| VASP | r2scan+rvv10 | 600 | Si3O6 | 12.206 | 27 | −88.09413 | −0.072 | 0.0242 |
| VASP | r2scan+rvv10 (spin) | 500 | Si3O6 | 12.651 | 13 | −88.07486 |  | 0.0478 |
| VASP | r2scan+rvv10 | 600 | Si3O6 | 12.202 | 7 | −88.09402 | −0.085 | 0.0252 |
| VASP | r2scan+rvv10 | 600 | Si3O6 | 12.202 | 27 | −88.09409 | −0.089 | 0.0248 |
| VASP | r2scan+rvv10 (spin) | 500 | Si6O12 | 12.727 | 9 | −176.09849 |  | 0.1143 |
| VASP | r2scan+rvv10 | 600 | Si6O12 | 12.127 | 9 | −176.16786 | 0.058 | 0.0093 |
| VASP | r2scan+rvv10 | 600 | Si6O12 | 12.127 | 35 | −176.16779 | 0.035 | 0.0099 |
| VASP | r2scan+rvv10 (spin) | 500 | Co1Si2 | 12.498 | 10 | −32.49194 |  | 0.0000 |
| VASP | r2scan+rvv10 | 600 | Co1Si2 | 12.450 | 16 | −32.55916 | −0.046 | 0.0000 |
| VASP | r2scan+rvv10 (spin) | 500 | Co1Si2 | 12.450 | 35 | −32.52252 |  | 0.0000 |
| VASP | r2scan+rvv10 | 500 | Co1Si2 | 12.450 | 35 | −32.52252 |  | 0.0000 |
| VASP | r2scan+rvv10 | 600 | Co1Si2 | 12.450 | 104 | −32.56932 | −0.080 | 0.0000 |
| VASP | r2scan+rvv10 (spin) | 500 | Zn4Si4O12 | 11.123 | 10 | −187.87961 |  | 0.0517 |
| VASP | r2scan+rvv10 | 600 | Zn4Si4O12 | 10.886 | 8 | −187.91506 | −0.191 | 0.0243 |
| VASP | r2scan+rvv10 | 600 | Zn4Si4O12 | 10.886 | 34 | −187.91601 | −0.108 | 0.0242 |
| VASP | r2scan+rvv10 (spin) | 500 | Co4Si4 | 10.531 | 8 | −94.34893 |  | 0.0210 |
| VASP | r2scan+rvv10 | 600 | Co4Si4 | 10.469 | 11 | −94.50768 | −0.145 | 0.0017 |
| VASP | r2scan+rvv10 (spin) | 500 | Co4Si4 | 10.469 | 22 | −94.36045 |  | 0.0097 |
| VASP | r2scan+rvv10 | 500 | Co4Si4 | 10.469 | 22 | −94.36045 |  | 0.0075 |
| VASP | r2scan+rvv10 | 600 | Co4Si4 | 10.469 | 45 | −94.51044 | −0.320 | 0.0023 |
| VASP | r2scan+rvv10 (spin) | 500 | Zn13Co1 | 13.869 | 12 | −125.07083 |  | 0.0993 |
| VASP | r2scan+rvv10 (spin) | 600 | Zn13Co1 | 13.640 | 16 | −124.97328 | 0.050 | 0.0011 |
| VASP | r2scan+rvv10 (spin) | 600 | Zn13Co1 | 13.644 | 16 | −124.97281 | −0.018 | 0.0057 |
| VASP | r2scan+rvv10 (spin) | 500 | Zn13Co1 | 13.640 | 44 | −125.03250 |  | 0.0547 |
| VASP | r2scan+rvv10 | 500 | Zn13Co1 | 13.640 | 44 | −125.03249 |  | 0.0621 |
| VASP | r2scan+rvv10 | 600 | Zn13Co1 | 13.640 | 76 | −125.02738 | −0.020 | 0.0459 |
| VASP | r2scan+rvv10 (spin) | 500 | Zn8Si8O24 | 11.204 | 7 | −375.71178 |  | 0.0693 |
| VASP | r2scan+rvv10 | 600 | Zn8Si8O24 | 10.872 | 6 | −375.83125 | 0.086 | 0.0108 |
| VASP | r2scan+rvv10 | 600 | Zn8Si8O24 | 10.872 | 20 | −375.83255 | 0.050 | 0.0096 |
